# Searches of neighbouring compositions: DyZnBi2Cl11

DFT here is VASP in r²SCAN+rVV10. “The potential” is a learned interatomic potential.

DyZnBi3Cl14, as DFT relaxed it:
P1; a 6.238, b 7.768, c 20.419, α 85.1, β 86.2, γ 72.1
Dy 0.494 0.653 0.895
Dy 0.494 0.152 0.894
Zn 0.828 0.653 0.502
Zn 0.439 0.303 0.497
Bi 0.556 0.911 0.675
Bi 0.511 0.840 0.099
Bi 0.445 0.575 0.301
Bi 0.552 0.420 0.692
Bi 0.499 0.331 0.107
Bi 0.416 0.075 0.340
Cl 0.116 0.901 0.324
Cl 0.725 0.861 0.822
Cl 0.248 0.648 0.186
Cl 0.879 0.597 0.684
Cl 0.770 0.916 0.550
Cl 0.186 0.979 0.896
Cl 0.679 0.776 0.239
Cl 0.337 0.754 0.608
Cl 0.665 0.729 0.400
Cl 0.323 0.724 0.767
Cl 0.824 0.520 0.104
Cl 0.283 0.674 0.026
Cl 0.203 0.588 0.467
Cl 0.707 0.830 0.972
Cl 0.117 0.397 0.320
Cl 0.728 0.360 0.818
Cl 0.266 0.143 0.182
Cl 0.873 0.107 0.684
Cl 0.754 0.401 0.545
Cl 0.187 0.479 0.895
Cl 0.681 0.280 0.238
Cl 0.319 0.260 0.606
Cl 0.671 0.254 0.401
Cl 0.316 0.224 0.765
Cl 0.827 0.020 0.104
Cl 0.288 0.174 0.024
Cl 0.247 0.102 0.459
Cl 0.704 0.332 0.969
Dy has 8 Cl at 2.66–2.91 Å; Zn has 4 or 5 Cl at 2.25–2.58 Å; Bi has 5 to 8 Cl at 2.59–3.12 Å.

The relaxation of DyZnBi3Cl14 on the coarser k-mesh, printed by the script:
step   energy/eV  volume/Å³  force/(eV/Å)  pressure/GPa  cycles
   1  -646.62753    947.978        0.5008         0.819       9
   2  -646.61629    929.132        0.5132         1.281      12
   3  -646.79066    941.617         0.165         0.292      14
   4  -646.81312    939.889        0.1004         0.133      14
   5  -646.82439    938.087        0.0469         0.108      13
   6   -646.8265    937.101        0.0319         0.091      12

VASP's OSZICAR for DyZnBi3Cl14, on the final 4×3×1 k-mesh:
       N       E                     dE             d eps       ncg     rms          rms(c)
DAV:   1    -0.646853386164E+03   -0.64685E+03   -0.67054E+00  4080   0.136E+01    0.408E+00
DAV:   2    -0.646838785798E+03    0.14600E-01   -0.62549E-01  4960   0.884E+00    0.257E+00
DAV:   3    -0.646841330690E+03   -0.25449E-02   -0.84800E-02  5352   0.262E+00    0.667E-01
DAV:   4    -0.646841791248E+03   -0.46056E-03   -0.13629E-02  5096   0.981E-01    0.244E-01
DAV:   5    -0.646841769600E+03    0.21647E-04   -0.22421E-03  5136   0.245E-01    0.133E-01
DAV:   6    -0.646841835689E+03   -0.66089E-04   -0.57158E-04  4728   0.962E-02    0.540E-02
DAV:   7    -0.646841834419E+03    0.12693E-05   -0.42822E-05  2912   0.771E-02
   1 F= -.64684183E+03 E0= -.64684183E+03  d E =-.800116E-44

DyZn2Bi3Cl16, as DFT relaxed it:
P-1; a 9.691, b 10.927, c 13.096, α 66.5, β 72.8, γ 66.1
Dy 2i 0.694 0.817 0.014
Zn 2i 0.695 0.112 0.539
Zn 2i 0.811 0.394 0.961
Bi 2i 0.017 0.954 0.746
Bi 2i 0.802 0.686 0.488
Bi 2i 0.481 0.543 0.758
Cl 2i 0.897 0.838 0.261
Cl 2i 0.461 0.100 0.596
Cl 2i 0.876 0.909 0.507
Cl 2i 0.739 0.354 0.829
Cl 2i 0.469 0.970 0.896
Cl 2i 0.874 0.979 0.943
Cl 2i 0.627 0.732 0.687
Cl 2i 0.259 0.766 0.875
Cl 2i 0.627 0.513 0.560
Cl 2i 0.243 0.726 0.627
Cl 2i 0.049 0.395 0.909
Cl 2i 0.627 0.596 0.994
Cl 2i 0.765 0.150 0.672
Cl 2i 0.861 0.773 0.817
Cl 2i 0.025 0.527 0.613
Cl 2i 0.599 0.676 0.229
Dy has 7 Cl at 2.63–2.86 Å; Zn has 4 Cl at 2.20–2.31 Å; Bi has 6 or 7 Cl at 2.61–3.11 Å.

The relaxation of DyZn2Bi3Cl16 on the coarser k-mesh, printed by the script:
step   energy/eV  volume/Å³  force/(eV/Å)  pressure/GPa  cycles
   1  -694.81912   1142.559        0.3065         0.563       9
   2  -694.80258   1165.536        0.2992          0.12      17
   3  -694.89173    1146.31        0.0531         0.132      11
   4  -694.89437   1147.815        0.0204         0.056      14

VASP's OSZICAR for DyZn2Bi3Cl16, on the final 3×3×2 k-mesh:
       N       E                     dE             d eps       ncg     rms          rms(c)
DAV:   1    -0.694943772099E+03   -0.69494E+03   -0.84578E+00  6904   0.185E+01    0.458E+00
DAV:   2    -0.694888356457E+03    0.55416E-01   -0.11290E+00  8080   0.146E+01    0.277E+00
DAV:   3    -0.694895816508E+03   -0.74601E-02   -0.93882E-02  8344   0.323E+00    0.102E+00
DAV:   4    -0.694897388226E+03   -0.15717E-02   -0.21115E-02  8488   0.110E+00    0.247E-01
DAV:   5    -0.694897488124E+03   -0.99898E-04   -0.30652E-03  7760   0.575E-01    0.132E-01
DAV:   6    -0.694897543218E+03   -0.55094E-04   -0.96280E-04  7872   0.419E-01    0.527E-02
DAV:   7    -0.694897545547E+03   -0.23294E-05   -0.18126E-04  5656   0.171E-01    0.243E-02
DAV:   8    -0.694897542412E+03    0.31348E-05   -0.85202E-05  4912   0.494E-02
   1 F= -.69489754E+03 E0= -.69489754E+03  d E =-.556262-116

Dy2ZnBi3Cl17, as DFT relaxed it:
P1; a 6.290, b 10.479, c 10.590, α 115.4, β 98.0, γ 101.8
Dy 0.557 0.332 0.884
Dy 0.406 0.058 0.445
Zn 0.559 0.510 0.565
Bi 0.816 0.916 0.707
Bi 0.419 0.232 0.173
Bi 0.813 0.795 0.066
Cl 0.353 0.350 0.647
Cl 0.511 0.958 0.189
Cl 0.563 0.835 0.442
Cl 0.899 0.550 0.895
Cl 0.096 0.919 0.930
Cl 0.744 0.437 0.171
Cl 0.767 0.192 0.681
Cl 0.698 0.301 0.436
Cl 0.508 0.725 0.749
Cl 0.623 0.101 0.933
Cl 0.095 0.115 0.293
Cl 0.452 0.594 0.022
Cl 0.222 0.032 0.649
Cl 0.312 0.465 0.357
Cl 0.900 0.664 0.567
Cl 0.180 0.274 0.971
Cl 0.047 0.789 0.282
Dy has 8 Cl at 2.67–3.10 Å; Zn has 5 Cl at 2.32–2.44 Å; Bi has 5 to 8 Cl at 2.57–3.17 Å.

The relaxation of Dy2ZnBi3Cl17 on the coarser k-mesh, printed by the script:
step   energy/eV  volume/Å³  force/(eV/Å)  pressure/GPa  cycles
   1  -382.70551    596.393        0.3821         0.672       8
   2  -382.69344    608.387        0.3753         0.208      13
   3  -382.74569    596.338        0.0513         0.157      11
   4  -382.74804     596.48        0.0126         0.072      13

VASP's OSZICAR for Dy2ZnBi3Cl17, on the final 4×3×3 k-mesh:
       N       E                     dE             d eps       ncg     rms          rms(c)
DAV:   1    -0.382748014233E+03   -0.38275E+03   -0.42028E+00  6264   0.121E+01    0.344E+00
DAV:   2    -0.382750685998E+03   -0.26718E-02   -0.36533E-01  8088   0.666E+00    0.217E+00
DAV:   3    -0.382751070067E+03   -0.38407E-03   -0.48033E-02  8184   0.207E+00    0.608E-01
DAV:   4    -0.382751837093E+03   -0.76703E-03   -0.91249E-03  7936   0.700E-01    0.221E-01
DAV:   5    -0.382751744759E+03    0.92334E-04   -0.93552E-04  8400   0.214E-01    0.125E-01
DAV:   6    -0.382751783475E+03   -0.38716E-04   -0.44031E-04  7544   0.112E-01    0.427E-02
DAV:   7    -0.382751787527E+03   -0.40518E-05   -0.44125E-05  5480   0.843E-02
   1 F= -.38275179E+03 E0= -.38275179E+03  d E =-.109429-116

DyZn2Bi4Cl19, as DFT relaxed it:
P1; a 7.829, b 8.622, c 11.392, α 105.3, β 97.0, γ 102.1
Dy 0.396 0.710 0.267
Zn 0.983 0.290 0.237
Zn 0.006 0.666 0.451
Bi 0.641 0.938 0.005
Bi 0.525 0.235 0.385
Bi 0.661 0.750 0.667
Bi 0.343 0.383 0.867
Cl 0.250 0.112 0.446
Cl 0.962 0.387 0.440
Cl 0.386 0.712 0.802
Cl 0.945 0.009 0.167
Cl 0.832 0.740 0.878
Cl 0.339 0.736 0.503
Cl 0.621 0.406 0.626
Cl 0.722 0.290 0.125
Cl 0.045 0.688 0.262
Cl 0.999 0.846 0.632
Cl 0.281 0.375 0.236
Cl 0.703 0.064 0.807
Cl 0.171 0.533 0.015
Cl 0.663 0.994 0.418
Cl 0.077 0.294 0.706
Cl 0.666 0.608 0.390
Cl 0.375 0.958 0.163
Cl 0.612 0.665 0.103
Cl 0.283 0.120 0.927
Dy has 8 Cl at 2.67–3.00 Å; Zn has 4 or 5 Cl at 2.24–2.58 Å; Bi has 3 to 7 Cl at 2.44–3.08 Å.

The relaxation of DyZn2Bi4Cl19 on the coarser k-mesh, printed by the script:
step   energy/eV  volume/Å³  force/(eV/Å)  pressure/GPa  cycles
   1  -426.50834    710.355        0.4393         0.685       8
   2  -426.49576    724.651        0.4362         0.304      17
   3  -426.57527    711.251        0.1128         0.165      14
   4   -426.5812    712.654         0.052         0.056      15
   5  -426.58365    712.094        0.0425         0.046      14
   6   -426.5833      712.2        0.0304         0.033      15

VASP's OSZICAR for DyZn2Bi4Cl19, on the final 3×3×2 k-mesh:
       N       E                     dE             d eps       ncg     rms          rms(c)
DAV:   1    -0.426654594916E+03   -0.42665E+03   -0.54353E+00  4456   0.223E+01    0.365E+00
DAV:   2    -0.426584064558E+03    0.70530E-01   -0.74240E-01  4712   0.150E+01    0.217E+00
DAV:   3    -0.426586937349E+03   -0.28728E-02   -0.73166E-02  5120   0.301E+00    0.928E-01
DAV:   4    -0.426588676056E+03   -0.17387E-02   -0.16796E-02  5160   0.786E-01    0.263E-01
DAV:   5    -0.426588466547E+03    0.20951E-03   -0.19208E-03  5000   0.371E-01    0.126E-01
DAV:   6    -0.426588514387E+03   -0.47840E-04   -0.83099E-04  5096   0.226E-01    0.491E-02
DAV:   7    -0.426588515451E+03   -0.10647E-05   -0.97531E-05  4064   0.997E-02    0.253E-02
DAV:   8    -0.426588513775E+03    0.16764E-05   -0.11595E-05  2208   0.418E-02
   1 F= -.42658851E+03 E0= -.42658851E+03  d E =-.382235E-12

The lowest states of the two searches for Dy2Zn2Bi3Cl19, in the potential:
group  atoms  Å³/atom  meV/atom
P-1       52    27.36       0.0
P1        52    26.31       1.2
P1        26    26.31       1.2
P1        52    27.39       1.4
P1        52    27.70       1.5
P1        52    26.24       2.6
P1        52    26.99       2.6
P1        52    27.45       3.4
P1        52    27.28       5.4
P1        52    27.26       5.6
P1        52    26.30       6.1
P1        52    26.40       6.2

The lowest of them:
P-1; a 7.794, b 10.045, c 19.322, α 79.6, β 81.2, γ 74.1
Dy 2i 0.815 0.118 0.772
Dy 2i 0.907 0.337 0.579
Zn 2i 0.207 0.699 0.793
Zn 2i 0.350 0.374 0.688
Bi 2i 0.469 0.798 0.514
Bi 2i 0.982 0.216 0.981
Bi 2i 0.621 0.771 0.891
Cl 2i 0.143 0.568 0.720
Cl 2i 0.488 0.609 0.827
Cl 2i 0.217 0.235 0.640
Cl 2i 0.163 0.729 0.541
Cl 2i 0.252 0.309 0.954
Cl 2i 0.833 0.610 0.531
Cl 2i 0.720 0.416 0.965
Cl 2i 0.529 0.429 0.587
Cl 2i 0.017 0.662 0.894
Cl 2i 0.309 0.922 0.916
Cl 2i 0.267 0.046 0.503
Cl 2i 0.477 0.785 0.640
Cl 2i 0.009 0.222 0.845
Cl 2i 0.133 0.933 0.757
Cl 2i 0.464 0.234 0.784
Cl 2i 0.805 0.383 0.710
Cl 2i 0.686 0.882 0.766
Cl 2i 0.738 0.002 0.909
Cl 2i 0.826 0.099 0.635
Dy has 7 Cl at 2.64–2.84 Å; Zn has 4 Cl at 2.26–2.33 Å; Bi has 4 or 5 Cl at 2.42–2.99 Å.

The lowest states of the two searches for DyZnBi3Cl14, in the potential:
group  atoms  Å³/atom  meV/atom
P1        38    24.95       0.0
P1        38    24.94       0.9
P1        38    24.73       1.0
P1        38    24.73       1.0
P-1       38    24.57       1.1
P-1       38    24.57       1.1
P1        38    24.83       1.1
P1        38    24.73       1.1
P1        38    24.72       1.2
P1        38    24.72       1.2
P1        38    24.72       1.3
P1        38    24.61       1.3

The lowest of them:
P1; a 6.226, b 7.851, c 20.533, α 85.2, β 86.4, γ 71.6
Dy 0.500 0.654 0.892
Dy 0.499 0.155 0.896
Zn 0.827 0.651 0.498
Zn 0.449 0.317 0.499
Bi 0.551 0.889 0.670
Bi 0.517 0.819 0.092
Bi 0.439 0.601 0.297
Bi 0.553 0.393 0.696
Bi 0.496 0.307 0.117
Bi 0.406 0.095 0.345
Cl 0.116 0.907 0.323
Cl 0.728 0.864 0.825
Cl 0.244 0.655 0.186
Cl 0.874 0.594 0.683
Cl 0.765 0.909 0.550
Cl 0.193 0.981 0.897
Cl 0.680 0.776 0.239
Cl 0.324 0.756 0.606
Cl 0.657 0.732 0.400
Cl 0.327 0.727 0.767
Cl 0.828 0.520 0.103
Cl 0.287 0.675 0.024
Cl 0.203 0.592 0.466
Cl 0.716 0.826 0.973
Cl 0.110 0.399 0.321
Cl 0.731 0.356 0.816
Cl 0.256 0.144 0.183
Cl 0.873 0.105 0.684
Cl 0.757 0.402 0.544
Cl 0.192 0.483 0.894
Cl 0.674 0.282 0.238
Cl 0.322 0.262 0.605
Cl 0.670 0.252 0.402
Cl 0.315 0.222 0.767
Cl 0.826 0.019 0.106
Cl 0.298 0.175 0.023
Cl 0.242 0.111 0.461
Cl 0.709 0.338 0.965
Dy has 8 Cl at 2.66–2.94 Å; Zn has 4 or 5 Cl at 2.26–2.57 Å; Bi has 4 to 6 Cl at 2.49–3.00 Å.

The lowest states of the two searches for Dy2ZnBi3Cl17, in the potential:
group  atoms  Å³/atom  meV/atom
P1        23    25.93       0.0
P1        23    25.63       3.0
P1        23    25.68       3.5
P1        23    25.73       4.3
P1        23    26.99       4.7
P1        23    26.53       5.5
P1        23    26.67       9.1
P1        23    26.83       9.1
P1        23    26.39      12.4
P1        46    26.72      13.2
P1        23    26.48      13.5
P1        23    27.39      13.6

The lowest of them:
P1; a 6.293, b 10.472, c 10.639, α 115.4, β 98.7, γ 102.0
Dy 0.552 0.327 0.880
Dy 0.409 0.060 0.446
Zn 0.562 0.508 0.561
Bi 0.818 0.914 0.711
Bi 0.423 0.232 0.171
Bi 0.808 0.793 0.068
Cl 0.359 0.353 0.645
Cl 0.511 0.955 0.193
Cl 0.552 0.836 0.449
Cl 0.899 0.553 0.903
Cl 0.095 0.917 0.931
Cl 0.744 0.435 0.170
Cl 0.769 0.196 0.684
Cl 0.704 0.302 0.436
Cl 0.510 0.724 0.743
Cl 0.618 0.099 0.930
Cl 0.099 0.115 0.291
Cl 0.450 0.590 0.019
Cl 0.222 0.041 0.650
Cl 0.317 0.462 0.350
Cl 0.904 0.669 0.568
Cl 0.180 0.271 0.972
Cl 0.035 0.791 0.285
Dy has 8 Cl at 2.67–3.00 Å; Zn has 5 Cl at 2.32–2.43 Å; Bi has 5 or 6 Cl at 2.53–2.97 Å.

The lowest states of the two searches for DyZn2Bi3Cl16, in the potential:
group  atoms  Å³/atom  meV/atom
P-1       44    25.97       0.0
P-1       44    25.95       0.0
P-1       44    25.97       0.0
P-1       44    26.21       0.0
P1        22    26.02       0.1
P1        22    26.02       0.1
P-1       44    26.02       0.1
P-1       44    25.94       1.1
P-1       44    25.93       1.1
P1        44    26.14       2.7
P-1       44    25.43       2.8
P1        44    26.09       3.1

The lowest of them:
P-1; a 9.668, b 10.892, c 13.084, α 66.8, β 73.0, γ 66.0
Dy 2i 0.693 0.815 0.013
Zn 2i 0.694 0.111 0.539
Zn 2i 0.809 0.394 0.962
Bi 2i 0.015 0.957 0.748
Bi 2i 0.803 0.688 0.493
Bi 2i 0.483 0.542 0.755
Cl 2i 0.899 0.838 0.262
Cl 2i 0.460 0.100 0.596
Cl 2i 0.879 0.907 0.508
Cl 2i 0.739 0.355 0.827
Cl 2i 0.466 0.973 0.896
Cl 2i 0.873 0.982 0.942
Cl 2i 0.629 0.732 0.686
Cl 2i 0.258 0.766 0.875
Cl 2i 0.629 0.512 0.562
Cl 2i 0.245 0.726 0.626
Cl 2i 0.050 0.393 0.908
Cl 2i 0.626 0.598 0.994
Cl 2i 0.765 0.150 0.673
Cl 2i 0.860 0.773 0.818
Cl 2i 0.024 0.527 0.613
Cl 2i 0.597 0.675 0.229
Dy has 7 Cl at 2.64–2.82 Å; Zn has 4 Cl at 2.21–2.31 Å; Bi has 5 to 7 Cl at 2.57–3.09 Å.

The lowest states of the two searches for Dy2ZnBi4Cl20, in the potential:
group  atoms  Å³/atom  meV/atom
P1        54    25.91       0.0
Cc        54    25.80       0.3
Cc        54    25.73       1.3
P1        54    25.72       3.0
Cc        54    25.82       3.0
P1        54    25.85       3.2
P-1       27    27.28       8.9
P1        27    26.86      11.8
P1        54    27.19      13.6
P1        54    27.15      13.7
P1        54    27.15      13.8
P1        54    27.16      13.8

The lowest of them:
P1; a 11.878, b 11.882, c 12.319, α 110.7, β 109.1, γ 104.5
Dy 0.609 0.262 0.876
Dy 0.864 0.352 0.494
Dy 0.950 0.242 0.983
Dy 0.539 0.028 0.281
Zn 0.993 0.970 0.751
Zn 0.530 0.763 0.012
Bi 0.926 0.012 0.386
Bi 0.100 0.671 0.830
Bi 0.587 0.882 0.718
Bi 0.377 0.381 0.995
Bi 0.275 0.469 0.300
Bi 0.203 0.895 0.266
Bi 0.999 0.711 0.454
Bi 0.486 0.502 0.697
Cl 0.340 0.574 0.896
Cl 0.671 0.748 0.929
Cl 0.628 0.828 0.231
Cl 0.460 0.926 0.019
Cl 0.060 0.189 0.808
Cl 0.904 0.978 0.892
Cl 0.156 0.901 0.787
Cl 0.846 0.846 0.536
Cl 0.606 0.502 0.030
Cl 0.385 0.700 0.678
Cl 0.773 0.136 0.263
Cl 0.340 0.781 0.191
Cl 0.211 0.243 0.116
Cl 0.738 0.145 0.751
Cl 0.878 0.613 0.659
Cl 0.135 0.989 0.516
Cl 0.061 0.259 0.532
Cl 0.009 0.727 0.996
Cl 0.515 0.806 0.484
Cl 0.471 0.215 0.016
Cl 0.432 0.061 0.457
Cl 0.607 0.288 0.387
Cl 0.645 0.389 0.728
Cl 0.322 0.336 0.452
Cl 0.178 0.694 0.377
Cl 0.821 0.472 0.329
Cl 0.032 0.341 0.244
Cl 0.858 0.429 0.019
Cl 0.490 0.522 0.251
Cl 0.435 0.002 0.716
Cl 0.015 0.020 0.227
Cl 0.980 0.425 0.759
Cl 0.159 0.480 0.082
Cl 0.724 0.138 0.997
Cl 0.891 0.728 0.250
Cl 0.096 0.549 0.581
Cl 0.371 0.268 0.751
Cl 0.603 0.611 0.602
Cl 0.289 0.028 0.166
Cl 0.757 0.124 0.505
Dy has 8 Cl at 2.64–2.99 Å; Zn has 4 Cl at 2.24–2.30 Å; Bi has 3 to 5 Cl at 2.46–3.01 Å.

The lowest states of the two searches for DyZn2Bi4Cl19, in the potential:
group  atoms  Å³/atom  meV/atom
P1        26    27.32       0.0
P1        52    27.20       1.5
P1        52    27.38       1.6
P1        52    27.36       2.1
P1        52    27.41       2.8
P1        52    27.73       3.0
P1        26    27.96       3.2
P1        52    28.11       3.4
P1        52    28.14       3.5
P1        26    28.61       3.9
P1        52    28.29       4.0
P1        52    28.11       4.8

The lowest of them:
P1; a 7.824, b 8.615, c 11.335, α 105.1, β 96.7, γ 101.8
Dy 0.396 0.706 0.268
Zn 0.983 0.293 0.232
Zn 0.002 0.667 0.450
Bi 0.645 0.931 0.015
Bi 0.529 0.237 0.399
Bi 0.662 0.765 0.673
Bi 0.340 0.375 0.864
Cl 0.249 0.109 0.447
Cl 0.957 0.386 0.437
Cl 0.396 0.715 0.807
Cl 0.941 0.009 0.177
Cl 0.843 0.752 0.876
Cl 0.333 0.728 0.502
Cl 0.622 0.397 0.630
Cl 0.727 0.287 0.114
Cl 0.045 0.685 0.259
Cl 0.993 0.857 0.626
Cl 0.281 0.372 0.235
Cl 0.690 0.064 0.795
Cl 0.181 0.536 0.014
Cl 0.658 0.992 0.423
Cl 0.077 0.302 0.707
Cl 0.663 0.605 0.386
Cl 0.383 0.955 0.162
Cl 0.620 0.666 0.102
Cl 0.267 0.119 0.926
Dy has 8 Cl at 2.70–2.99 Å; Zn has 4 or 5 Cl at 2.24–2.58 Å; Bi has 3 to 7 Cl at 2.41–3.02 Å.
